# A search under pressure: BaMgZnCd2O5

DFT here is VASP in r²SCAN+rVV10.

S2 at 5 GPa, as DFT relaxed it:
Cmcm; a 3.424, b 34.354, c 4.424, α 90.0, β 90.0, γ 90.0
Ba 4c 0.500 0.618 0.750
Mg 4c 0.000 0.558 0.250
Zn 4c 0.500 0.526 0.750
Cd 4c 0.500 0.821 0.750
Cd 4c 0.000 0.774 0.250
O 4c 0.000 0.776 0.750
O 4c 0.500 0.819 0.250
O 4c 0.000 0.555 0.750
O 4c 0.000 0.615 0.250
O 4c 0.000 0.969 0.750
Ba has 8 O at 2.75–2.80 Å; Mg has 5 O at 1.95–2.21 Å; Zn has 5 O at 1.95–2.22 Å; Cd has 5 or 6 O at 2.18–2.42 Å.

VASP's OSZICAR for S2 at 5 GPa, and the stress from its OUTCAR, to which the script adds a correction for the finite basis (the Pulay stress):
       N       E                     dE             d eps       ncg     rms          rms(c)
DAV:   1    -0.256251722108E+03   -0.25625E+03   -0.48053E+00  7696   0.247E+01    0.301E+00
DAV:   2    -0.256198287033E+03    0.53435E-01   -0.47151E-01  7664   0.173E+01    0.136E+00
DAV:   3    -0.256195978998E+03    0.23080E-02   -0.48016E-02  8656   0.215E+00    0.485E-01
DAV:   4    -0.256195851820E+03    0.12718E-03   -0.77702E-03  9152   0.732E-01    0.119E-01
DAV:   5    -0.256195868198E+03   -0.16378E-04   -0.11323E-03  8760   0.409E-01    0.568E-02
DAV:   6    -0.256195862313E+03    0.58845E-05   -0.18331E-04  8744   0.910E-02    0.201E-02
DAV:   7    -0.256195855481E+03    0.68323E-05   -0.91243E-06  4512   0.516E-02    0.974E-03
DAV:   8    -0.256195856404E+03   -0.92334E-06   -0.28242E-05  6224   0.385E-02
   1 F= -.25619586E+03 E0= -.25619586E+03  d E =-.258255E-16
  in kB      48.17024    48.47426    48.63317     0.00000     0.00000     0.00000
  external pressure =       48.43 kB  Pullay stress =        0.00 kB

S4 at 5 GPa, as DFT relaxed it:
P1; a 5.590, b 5.591, c 17.304, α 93.5, β 93.5, γ 104.8
Ba 0.437 0.438 0.738
Ba 0.937 0.938 0.739
Ba 0.068 0.570 0.266
Ba 0.569 0.070 0.266
Mg 0.890 0.892 0.554
Mg 0.407 0.908 0.619
Mg 0.599 0.601 0.386
Mg 0.099 0.099 0.386
Zn 0.391 0.392 0.554
Zn 0.908 0.409 0.621
Zn 0.113 0.616 0.450
Zn 0.617 0.117 0.450
Cd 0.491 0.492 0.955
Cd 0.967 0.469 0.861
Cd 0.991 0.992 0.955
Cd 0.467 0.969 0.860
Cd 0.015 0.516 0.050
Cd 0.515 0.016 0.050
Cd 0.039 0.040 0.145
Cd 0.538 0.540 0.144
O 0.935 0.437 0.734
O 0.435 0.937 0.734
O 0.242 0.743 0.951
O 0.642 0.663 0.612
O 0.216 0.220 0.864
O 0.738 0.240 0.951
O 0.657 0.136 0.563
O 0.167 0.151 0.612
O 0.720 0.719 0.864
O 0.128 0.653 0.563
O 0.569 0.571 0.271
O 0.071 0.072 0.271
O 0.862 0.864 0.441
O 0.287 0.789 0.140
O 0.850 0.352 0.390
O 0.362 0.364 0.441
O 0.265 0.267 0.054
O 0.787 0.289 0.141
O 0.350 0.852 0.391
O 0.766 0.767 0.054
Ba has 8 O at 2.74–2.80 Å; Mg has 5 O at 1.95–2.22 Å; Zn has 5 O at 1.94–2.33 Å; Cd has 5 or 6 O at 2.17–2.42 Å.

VASP's OSZICAR for S4 at 5 GPa, and the stress from its OUTCAR, to which the script adds a correction for the finite basis (the Pulay stress):
       N       E                     dE             d eps       ncg     rms          rms(c)
DAV:   1    -0.512484172269E+03   -0.51248E+03   -0.89309E+00 12224   0.160E+01    0.447E+00
DAV:   2    -0.512417340990E+03    0.66831E-01   -0.54352E-01 13880   0.793E+00    0.154E+00
DAV:   3    -0.512404244858E+03    0.13096E-01   -0.10311E-01 14136   0.247E+00    0.811E-01
DAV:   4    -0.512403444204E+03    0.80065E-03   -0.16118E-02 14144   0.111E+00    0.306E-01
DAV:   5    -0.512403404687E+03    0.39517E-04   -0.53824E-03 14248   0.101E+00    0.110E-01
DAV:   6    -0.512403319266E+03    0.85420E-04   -0.98395E-04 14120   0.577E-01    0.503E-02
DAV:   7    -0.512403332866E+03   -0.13600E-04   -0.24913E-04 13336   0.137E-01    0.354E-02
DAV:   8    -0.512403319067E+03    0.13799E-04   -0.26505E-05  7416   0.554E-02    0.198E-02
DAV:   9    -0.512403307754E+03    0.11314E-04   -0.24136E-05  7720   0.768E-02
   1 F= -.51240331E+03 E0= -.51240331E+03  d E =-.379108E-27
  in kB      47.85216    47.84663    48.23818     0.00959    -0.00101     0.00106
  external pressure =       47.98 kB  Pullay stress =        0.00 kB

S8 at 5 GPa, as DFT relaxed it:
P1; a 5.585, b 5.585, c 17.347, α 93.4, β 93.4, γ 105.0
Ba 0.561 0.562 0.262
Ba 0.060 0.062 0.261
Ba 0.429 0.929 0.733
Ba 0.930 0.429 0.734
Mg 0.105 0.106 0.446
Mg 0.091 0.590 0.380
Mg 0.399 0.400 0.615
Mg 0.882 0.382 0.549
Zn 0.608 0.611 0.445
Zn 0.590 0.095 0.379
Zn 0.384 0.886 0.550
Zn 0.901 0.901 0.616
Cd 0.507 0.508 0.045
Cd 0.530 0.031 0.139
Cd 0.007 0.008 0.045
Cd 0.031 0.532 0.140
Cd 0.483 0.984 0.950
Cd 0.983 0.484 0.950
Cd 0.960 0.960 0.856
Cd 0.460 0.460 0.855
O 0.560 0.062 0.266
O 0.063 0.562 0.266
O 0.256 0.757 0.049
O 0.338 0.355 0.388
O 0.779 0.782 0.136
O 0.760 0.260 0.049
O 0.864 0.341 0.437
O 0.850 0.829 0.386
O 0.281 0.278 0.136
O 0.348 0.869 0.437
O 0.428 0.429 0.729
O 0.927 0.926 0.729
O 0.123 0.143 0.558
O 0.209 0.712 0.859
O 0.637 0.154 0.609
O 0.650 0.626 0.558
O 0.730 0.732 0.946
O 0.713 0.210 0.859
O 0.161 0.641 0.608
O 0.235 0.234 0.946
Ba has 8 O at 2.73–2.80 Å; Mg has 5 O at 1.95–2.14 Å; Zn has 4 or 5 O at 1.94–2.33 Å; Cd has 5 or 6 O at 2.17–2.42 Å.

VASP's OSZICAR for S8 at 5 GPa, and the stress from its OUTCAR, to which the script adds a correction for the finite basis (the Pulay stress):
       N       E                     dE             d eps       ncg     rms          rms(c)
DAV:   1    -0.512483849411E+03   -0.51248E+03   -0.90241E+00 12416   0.177E+01    0.441E+00
DAV:   2    -0.512407950866E+03    0.75899E-01   -0.56026E-01 13664   0.104E+01    0.155E+00
DAV:   3    -0.512396997077E+03    0.10954E-01   -0.11713E-01 14136   0.275E+00    0.774E-01
DAV:   4    -0.512396222138E+03    0.77494E-03   -0.17497E-02 14160   0.121E+00    0.294E-01
DAV:   5    -0.512396261695E+03   -0.39557E-04   -0.54729E-03 14496   0.112E+00    0.103E-01
DAV:   6    -0.512396204677E+03    0.57017E-04   -0.11551E-03 14072   0.618E-01    0.505E-02
DAV:   7    -0.512396223688E+03   -0.19011E-04   -0.33610E-04 13728   0.139E-01    0.371E-02
DAV:   8    -0.512396203049E+03    0.20640E-04   -0.29013E-05  7472   0.683E-02    0.223E-02
DAV:   9    -0.512396189776E+03    0.13273E-04   -0.70213E-05  9784   0.804E-02    0.111E-02
DAV:  10    -0.512396188462E+03    0.13144E-05   -0.10787E-05  6360   0.441E-02
   1 F= -.51239619E+03 E0= -.51239619E+03  d E =-.251759E-11
  in kB      48.35569    48.45163    48.46697     0.16821     0.01528    -0.02019
  external pressure =       48.42 kB  Pullay stress =        0.00 kB

CdO at 5 GPa, as DFT relaxed it:
Fm-3m; a 4.643, b 4.643, c 4.643, α 90.0, β 90.0, γ 90.0
Cd 4b 0.500 0.000 0.000
O 4a 0.000 0.000 0.000
Cd has 6 O at 2.32 Å.

VASP's OSZICAR for CdO at 5 GPa, and the stress from its OUTCAR, to which the script adds a correction for the finite basis (the Pulay stress):
       N       E                     dE             d eps       ncg     rms          rms(c)
DAV:   1    -0.281267577968E+02   -0.28127E+02   -0.48759E-01  2400   0.416E+00    0.160E+00
DAV:   2    -0.281180613324E+02    0.86965E-02   -0.35772E-02  3696   0.113E+00    0.598E-01
DAV:   3    -0.281177673646E+02    0.29397E-03   -0.24997E-03  2848   0.445E-01    0.145E-01
DAV:   4    -0.281178024793E+02   -0.35115E-04   -0.20786E-04  3168   0.758E-02    0.547E-02
DAV:   5    -0.281178123724E+02   -0.98930E-05   -0.45666E-05  2528   0.531E-02    0.540E-03
DAV:   6    -0.281178129115E+02   -0.53912E-06   -0.14755E-06  3392   0.835E-03
   1 F= -.28117813E+02 E0= -.28117813E+02  d E =-.874798E-07
  in kB      48.34099    48.34099    48.34099    -0.00000    -0.00000    -0.00000
  external pressure =       48.34 kB  Pullay stress =        0.00 kB

BaZn2O3 at 5 GPa, as DFT relaxed it:
Immm; a 3.470, b 4.249, c 10.345, α 90.0, β 90.0, γ 90.0
Ba 2a 0.000 0.000 0.000
Zn 4i 0.000 0.000 0.689
O 2c 0.500 0.500 0.000
O 4j 0.500 0.000 0.788
Ba has 8 O at 2.74–2.80 Å; Zn has 5 O at 1.95–2.14 Å.

VASP's OSZICAR for BaZn2O3 at 5 GPa, and the stress from its OUTCAR, to which the script adds a correction for the finite basis (the Pulay stress):
       N       E                     dE             d eps       ncg     rms          rms(c)
DAV:   1    -0.743112302212E+02   -0.74311E+02   -0.36312E+00 15040   0.689E+01    0.286E+00
DAV:   2    -0.741155916400E+02    0.19564E+00   -0.10782E+00 13608   0.504E+01    0.529E-01
DAV:   3    -0.741275133235E+02   -0.11922E-01   -0.14555E-01 15296   0.442E+00    0.341E-01
DAV:   4    -0.741260985429E+02    0.14148E-02   -0.43337E-03 16952   0.143E+00    0.210E-01
DAV:   5    -0.741257590409E+02    0.33950E-03   -0.28097E-03 16952   0.114E+00    0.930E-02
DAV:   6    -0.741255988461E+02    0.16019E-03   -0.44554E-04 15688   0.770E-01    0.276E-02
DAV:   7    -0.741255997321E+02   -0.88607E-06   -0.16810E-04 16960   0.151E-01    0.120E-02
DAV:   8    -0.741255958180E+02    0.39141E-05   -0.58605E-06 10184   0.810E-02    0.395E-03
DAV:   9    -0.741255919284E+02    0.38896E-05   -0.10255E-05 12184   0.318E-02    0.233E-03
DAV:  10    -0.741255909399E+02    0.98858E-06   -0.45745E-07  7952   0.225E-02
   1 F= -.74125591E+02 E0= -.74125591E+02  d E =-.616157E-11
  in kB      48.92474    48.07667    47.71677     0.00000     0.00000     0.00000
  external pressure =       48.24 kB  Pullay stress =        0.00 kB

BaCdO2 at 5 GPa, as DFT relaxed it:
Pnma; a 6.042, b 3.592, c 11.748, α 90.0, β 90.0, γ 90.0
Ba 4c 0.898 0.750 0.359
Cd 4c 0.408 0.250 0.393
O 4c 0.779 0.750 0.016
O 4c 0.351 0.750 0.750
Ba has 7 O at 2.67–2.79 Å; Cd has 5 O at 2.22–2.38 Å.

VASP's OSZICAR for BaCdO2 at 5 GPa, and the stress from its OUTCAR, to which the script adds a correction for the finite basis (the Pulay stress):
       N       E                     dE             d eps       ncg     rms          rms(c)
DAV:   1    -0.268642893917E+03   -0.26864E+03   -0.93480E+00  6168   0.236E+01    0.556E+00
DAV:   2    -0.268191723331E+03    0.45117E+00   -0.18392E+00  6392   0.114E+01    0.130E+00
DAV:   3    -0.268200304723E+03   -0.85814E-02   -0.17725E-01  6512   0.253E+00    0.631E-01
DAV:   4    -0.268198476056E+03    0.18287E-02   -0.13160E-02  7472   0.811E-01    0.357E-01
DAV:   5    -0.268198593341E+03   -0.11728E-03   -0.32361E-03  6168   0.298E-01    0.812E-02
DAV:   6    -0.268198584718E+03    0.86231E-05   -0.58638E-04  6928   0.208E-01    0.531E-02
DAV:   7    -0.268198587232E+03   -0.25148E-05   -0.72577E-05  5920   0.711E-02    0.267E-02
DAV:   8    -0.268198595768E+03   -0.85352E-05   -0.12243E-05  4176   0.290E-02    0.107E-02
DAV:   9    -0.268198596028E+03   -0.25980E-06   -0.45533E-06  3432   0.286E-02
   1 F= -.26819860E+03 E0= -.26819860E+03  d E =-.151037E-23
  in kB      49.74799    49.97985    49.91848    -0.00000     0.00000     0.00000
  external pressure =       49.88 kB  Pullay stress =        0.00 kB

MgO at 5 GPa, as DFT relaxed it:
Fm-3m; a 4.149, b 4.149, c 4.149, α 90.0, β 90.0, γ 90.0
Mg 4b 0.500 0.000 0.000
O 4a 0.000 0.000 0.000
Mg has 6 O at 2.07 Å.

VASP's OSZICAR for MgO at 5 GPa, and the stress from its OUTCAR, to which the script adds a correction for the finite basis (the Pulay stress):
       N       E                     dE             d eps       ncg     rms          rms(c)
DAV:   1    -0.158884764976E+02   -0.15888E+02   -0.30787E-01  3600   0.206E+00    0.309E-01
DAV:   2    -0.158863393015E+02    0.21372E-02   -0.11682E-02  4032   0.381E-01    0.164E-01
DAV:   3    -0.158863172022E+02    0.22099E-04   -0.32173E-04  3712   0.545E-02    0.953E-02
DAV:   4    -0.158863475457E+02   -0.30344E-04   -0.14709E-04  4112   0.861E-02    0.901E-03
DAV:   5    -0.158863506935E+02   -0.31478E-05   -0.74026E-06  3488   0.126E-02    0.588E-03
DAV:   6    -0.158863496976E+02    0.99588E-06   -0.27787E-06  4176   0.810E-03    0.379E-04
DAV:   7    -0.158863494898E+02    0.20782E-06   -0.29037E-08  2384   0.751E-04
   1 F= -.15886349E+02 E0= -.15886349E+02  d E =-.197170E-71
  in kB      48.46615    48.46615    48.46615    -0.00000    -0.00000     0.00000
  external pressure =       48.47 kB  Pullay stress =        0.00 kB
